# A swap for S2: K3TaNbRuO9

Its self-consistent runs, the preliminary ones and those for corrections included. Energies and band edges depend on the cutoff and k-points, and different programs and functionals share no zero. A gap that is reported also takes in k-points off these meshes
| Program | Functional | Cutoff (eV) | Cell | Å³/atom | k-points | Energy (eV) | Band edges on its mesh (eV) | Pressure (GPa) | Largest force (eV/Å) |
| --- | --- | --- | --- | --- | --- | --- | --- | --- | --- |
| Our DFT code | r2scan+rvv10 (spin) | 500 | K12Ru4Ta4Nb4O36 | 12.325 | 6 | −120580.58836 | 9.0553 9.7558 | −0.596 | 0.8097 |
| Our DFT code | r2scan+rvv10 (spin) | 500 | K12Ru4Ta4Nb4O36 | 12.284 | 10 | −120580.65003 | 9.1327 9.7852 | 0.001 | 0.0065 |
| Our DFT code | r2scan+rvv10 (spin) | 500 | K12Ru4Ta4Nb4O36 | 12.284 | 36 | −120580.65005 | 9.1389 9.7852 | 0.001 | 0.0065 |
| Our DFT code | r2scan+rvv10 (spin) | 500 | K12Ru4Ta4Nb4O36 | 12.284 | 21 | −120580.65007 | 9.1368 9.7852 | 0.001 | 0.0065 |
| Our DFT code | r2scan+rvv10 (spin) | 500 | K24Ru8Nb8Ta8O72 | 12.284 | 4 | −241161.35969 | 9.1212 9.7993 | −0.028 | 0.0178 |
| Our DFT code | r2scan+rvv10 (spin) | 500 | K24Ru8Nb8Ta8O72 | 12.284 | 4 | −241160.66242 |  | 0.254 | 1.2951 |
| Our DFT code | r2scan+rvv10 (spin) | 500 | K24Ru8Nb8Ta8O72 | 12.284 | 4 | −241161.06386 | 9.1746 9.7850 | 0.093 | 0.0210 |
| Our DFT code | r2scan+rvv10 (spin) | 500 | K24Ru8Nb8Ta8O72 | 12.284 | 4 | −241160.86831 | 9.2278 9.7523 | 0.160 | 1.1365 |
| Our DFT code | r2scan+rvv10 (spin) | 500 | K24Ru8Nb8Ta8O72 | 12.284 | 5 | −241161.01793 | 9.2060 9.7837 | 0.095 | 0.0214 |
| Our DFT code | r2scan+rvv10 (spin) | 500 | K24Ru8Nb8Ta8O72 | 12.284 | 5 | −241161.06258 | 9.1576 9.7814 | 0.073 | 1.0544 |
| Our DFT code | r2scan+rvv10 (spin) | 500 | K24Ru8Nb8Ta8O72 | 12.284 | 5 | −241161.01793 | 9.2060 9.7837 | 0.095 | 0.0215 |
| Our DFT code | r2scan+rvv10 (spin) | 500 | K24Ru8Nb8Ta8O72 | 12.284 | 5 | −241161.11947 | 9.1507 9.7856 | 0.042 | 0.0204 |
| Our DFT code | r2scan+rvv10 (spin) | 500 | K12Ru4Ta4Nb4O36 | 12.284 | 8 | −120580.64982 | 9.1388 9.7852 | −0.000 | 0.0054 |
| Our DFT code | r2scan+rvv10 (spin) | 500 | K12Ru4Ta4Nb4O36 | 12.284 | 21 | −120580.65007 | 9.1368 9.7852 |  |  |
| Our DFT code | r2scan+rvv10 (spin) | 500 | K12Ru4Ta4Nb4O36 | 12.284 | 24 | −120580.64999 | 9.1388 9.7852 | 0.001 | 0.0065 |
| Our DFT code | r2scan+rvv10 (spin) | 500 | K24Ru8Nb8Ta8O72 | 12.284 | 12 | −241161.35992 | 9.1212 9.7993 | −0.026 | 0.0175 |
| Our DFT code | r2scan+rvv10 (spin) | 500 | K24Ru8Ta8Nb8O72 | 12.284 | 4 | −241161.29932 | 9.1382 9.7857 | −0.001 | 0.0143 |
